# Phonons of S479 in DFT: CsPoF3

Calculated with VASP (r²SCAN+rVV10) and phonopy.

## The displacements

| Run | Atom | Displacement (Å) | Energy above the undisplaced cell (meV) | Restoring force over displacement (eV/Å²) | Electronic steps |
| --- | --- | --- | --- | --- | --- |
| 1 | F 1 | 0.0100 −0.0173 0.0010 | 1.64 | 7.556 | 11 |
| 2 | F 1 | 0.0100 0.0173 −0.0010 | 1.37 | 7.684 | 9 |
| 3 | F 1 | 0.0000 −0.0009 0.0200 | 0.72 | 3.125 | 12 |
| 4 | F 3 | 0.0100 −0.0173 0.0010 | 1.37 | 6.977 | 9 |
| 5 | F 3 | 0.0100 0.0173 −0.0010 | 1.70 | 8.229 | 12 |
| 6 | F 3 | 0.0000 −0.0009 0.0200 | 0.63 | 3.248 | 9 |
| 7 | F 5 | 0.0100 −0.0173 0.0010 | 1.68 | 8.605 | 11 |
| 8 | F 5 | 0.0100 0.0173 −0.0010 | 1.56 | 7.736 | 9 |
| 9 | F 5 | 0.0000 −0.0009 0.0200 | 0.42 | 2.230 | 12 |
| 10 | F 7 | 0.0100 −0.0173 0.0010 | 0.40 | 1.882 | 12 |
| 11 | F 7 | 0.0100 0.0173 −0.0010 | 0.15 | 1.342 | 11 |
| 12 | F 7 | 0.0000 −0.0009 0.0200 | 0.69 | 4.245 | 12 |
| 13 | F 9 | 0.0100 −0.0173 0.0010 | 1.55 | 8.204 | 11 |
| 14 | F 9 | 0.0100 0.0173 −0.0010 | 1.46 | 6.940 | 11 |
| 15 | F 9 | 0.0000 −0.0009 0.0200 | 0.55 | 3.127 | 12 |
| 16 | F 11 | 0.0100 −0.0173 0.0010 | 1.47 | 7.648 | 9 |
| 17 | F 11 | 0.0100 0.0173 −0.0010 | 1.60 | 7.550 | 9 |
| 18 | F 11 | 0.0000 −0.0009 0.0200 | 0.62 | 3.248 | 12 |
| 19 | F 13 | 0.0100 −0.0173 0.0010 | 1.50 | 7.735 | 11 |
| 20 | F 13 | 0.0100 0.0173 −0.0010 | 1.79 | 8.643 | 9 |
| 21 | F 13 | 0.0000 −0.0009 0.0200 | 0.45 | 2.262 | 12 |
| 22 | F 15 | 0.0100 −0.0173 0.0010 | 0.37 | 1.361 | 11 |
| 23 | F 15 | 0.0100 0.0173 −0.0010 | 0.42 | 1.920 | 12 |
| 24 | F 15 | 0.0000 −0.0009 0.0200 | 0.80 | 4.270 | 9 |
| 25 | F 17 | 0.0100 −0.0173 0.0010 | 1.63 | 7.987 | 9 |
| 26 | F 17 | 0.0100 0.0173 −0.0010 | 1.63 | 8.203 | 12 |
| 27 | F 17 | 0.0000 −0.0009 0.0200 | 0.48 | 2.261 | 9 |
| 28 | F 19 | 0.0100 −0.0173 0.0010 | 0.20 | 1.342 | 12 |
| 29 | F 19 | 0.0100 0.0173 −0.0010 | 0.41 | 1.881 | 11 |
| 30 | F 19 | 0.0000 −0.0009 0.0200 | 0.98 | 3.956 | 9 |
| 31 | F 21 | 0.0100 −0.0173 0.0010 | 0.37 | 1.911 | 11 |
| 32 | F 21 | 0.0100 0.0173 −0.0010 | 0.36 | 1.369 | 11 |
| 33 | F 21 | 0.0000 −0.0009 0.0200 | 0.89 | 3.953 | 11 |
| 34 | F 23 | 0.0100 −0.0173 0.0010 | 1.50 | 8.200 | 12 |
| 35 | F 23 | 0.0100 0.0173 −0.0010 | 1.71 | 7.941 | 9 |
| 36 | F 23 | 0.0000 −0.0009 0.0200 | 0.39 | 2.227 | 12 |
| 37 | Cs 25 | 0.0100 −0.0173 0.0010 | 0.49 | 2.310 | 11 |
| 38 | Cs 25 | 0.0100 0.0173 −0.0010 | 0.41 | 2.027 | 9 |
| 39 | Cs 25 | 0.0000 −0.0009 0.0200 | 0.60 | 2.741 | 11 |
| 40 | Cs 27 | 0.0100 −0.0173 0.0010 | 0.46 | 2.040 | 9 |
| 41 | Cs 27 | 0.0100 0.0173 −0.0010 | 0.44 | 2.319 | 11 |
| 42 | Cs 27 | 0.0000 −0.0009 0.0200 | 0.55 | 2.767 | 9 |
| 43 | Cs 29 | 0.0100 −0.0173 0.0010 | 0.36 | 2.057 | 12 |
| 44 | Cs 29 | 0.0100 0.0173 −0.0010 | 0.46 | 2.293 | 11 |
| 45 | Cs 29 | 0.0000 −0.0009 0.0200 | 0.50 | 2.788 | 11 |
| 46 | Cs 31 | 0.0100 −0.0173 0.0010 | 0.40 | 2.331 | 11 |
| 47 | Cs 31 | 0.0100 0.0173 −0.0010 | 0.43 | 2.028 | 9 |
| 48 | Cs 31 | 0.0000 −0.0009 0.0200 | 0.52 | 2.778 | 9 |
| 49 | Po 33 | 0.0100 −0.0173 0.0010 | 3.04 | 15.786 | 9 |
| 50 | Po 33 | 0.0100 0.0173 −0.0010 | 3.41 | 16.444 | 11 |
| 51 | Po 33 | 0.0000 −0.0009 0.0200 | 2.22 | 12.517 | 11 |
| 52 | Po 35 | 0.0100 −0.0173 0.0010 | 3.54 | 16.415 | 12 |
| 53 | Po 35 | 0.0100 0.0173 −0.0010 | 3.08 | 15.752 | 9 |
| 54 | Po 35 | 0.0000 −0.0009 0.0200 | 2.70 | 12.260 | 9 |
| 55 | Po 37 | 0.0100 −0.0173 0.0010 | 3.27 | 15.688 | 9 |
| 56 | Po 37 | 0.0100 0.0173 −0.0010 | 3.11 | 16.455 | 11 |
| 57 | Po 37 | 0.0000 −0.0009 0.0200 | 2.43 | 12.193 | 12 |
| 58 | Po 39 | 0.0100 −0.0173 0.0010 | 3.25 | 16.445 | 12 |
| 59 | Po 39 | 0.0100 0.0173 −0.0010 | 2.94 | 15.708 | 11 |
| 60 | Po 39 | 0.0000 −0.0009 0.0200 | 2.55 | 12.447 | 9 |
| 61 | F 1 | −0.0100 0.0173 −0.0010 | 1.27 | 6.971 | 12 |
| 62 | F 1 | −0.0100 −0.0173 0.0010 | 1.81 | 8.246 | 11 |
| 63 | F 1 | −0.0000 0.0009 −0.0200 | 0.55 | 3.236 | 12 |
| 64 | F 3 | −0.0100 0.0173 −0.0010 | 1.53 | 7.546 | 12 |
| 65 | F 3 | −0.0100 −0.0173 0.0010 | 1.47 | 7.658 | 11 |
| 66 | F 3 | −0.0000 0.0009 −0.0200 | 0.64 | 3.123 | 12 |
| 67 | F 5 | −0.0100 0.0173 −0.0010 | 1.63 | 7.970 | 12 |
| 68 | F 5 | −0.0100 −0.0173 0.0010 | 1.62 | 8.200 | 9 |
| 69 | F 5 | −0.0000 0.0009 −0.0200 | 0.48 | 2.255 | 9 |
| 70 | F 7 | −0.0100 0.0173 −0.0010 | 0.36 | 1.926 | 12 |
| 71 | F 7 | −0.0100 −0.0173 0.0010 | 0.39 | 1.366 | 12 |
| 72 | F 7 | −0.0000 0.0009 −0.0200 | 0.93 | 3.972 | 9 |
| 73 | F 9 | −0.0100 0.0173 −0.0010 | 1.62 | 7.625 | 11 |
| 74 | F 9 | −0.0100 −0.0173 0.0010 | 1.43 | 7.522 | 9 |
| 75 | F 9 | −0.0000 0.0009 −0.0200 | 0.72 | 3.242 | 12 |
| 76 | F 11 | −0.0100 0.0173 −0.0010 | 1.71 | 8.241 | 11 |
| 77 | F 11 | −0.0100 −0.0173 0.0010 | 1.30 | 6.968 | 9 |
| 78 | F 11 | −0.0000 0.0009 −0.0200 | 0.65 | 3.136 | 9 |
| 79 | F 13 | −0.0100 0.0173 −0.0010 | 1.70 | 8.231 | 11 |
| 80 | F 13 | −0.0100 −0.0173 0.0010 | 1.53 | 7.960 | 12 |
| 81 | F 13 | −0.0000 0.0009 −0.0200 | 0.46 | 2.228 | 9 |
| 82 | F 15 | −0.0100 0.0173 −0.0010 | 0.17 | 1.337 | 11 |
| 83 | F 15 | −0.0100 −0.0173 0.0010 | 0.34 | 1.888 | 9 |
| 84 | F 15 | −0.0000 0.0009 −0.0200 | 0.84 | 3.966 | 9 |
| 85 | F 17 | −0.0100 0.0173 −0.0010 | 1.68 | 8.620 | 11 |
| 86 | F 17 | −0.0100 −0.0173 0.0010 | 1.56 | 7.733 | 12 |
| 87 | F 17 | −0.0000 0.0009 −0.0200 | 0.42 | 2.230 | 9 |
| 88 | F 19 | −0.0100 0.0173 −0.0010 | 0.34 | 1.363 | 11 |
| 89 | F 19 | −0.0100 −0.0173 0.0010 | 0.35 | 1.901 | 9 |
| 90 | F 19 | −0.0000 0.0009 −0.0200 | 0.65 | 4.238 | 9 |
| 91 | F 21 | −0.0100 0.0173 −0.0010 | 0.39 | 1.887 | 12 |
| 92 | F 21 | −0.0100 −0.0173 0.0010 | 0.17 | 1.349 | 9 |
| 93 | F 21 | −0.0000 0.0009 −0.0200 | 0.74 | 4.261 | 12 |
| 94 | F 23 | −0.0100 0.0173 −0.0010 | 1.68 | 7.732 | 12 |
| 95 | F 23 | −0.0100 −0.0173 0.0010 | 1.59 | 8.585 | 11 |
| 96 | F 23 | −0.0000 0.0009 −0.0200 | 0.51 | 2.258 | 12 |
| 97 | Cs 25 | −0.0100 0.0173 −0.0010 | 0.44 | 2.316 | 9 |
| 98 | Cs 25 | −0.0100 −0.0173 0.0010 | 0.40 | 2.007 | 12 |
| 99 | Cs 25 | −0.0000 0.0009 −0.0200 | 0.50 | 2.779 | 11 |
| 100 | Cs 27 | −0.0100 0.0173 −0.0010 | 0.35 | 2.061 | 12 |
| 101 | Cs 27 | −0.0100 −0.0173 0.0010 | 0.48 | 2.291 | 11 |
| 102 | Cs 27 | −0.0000 0.0009 −0.0200 | 0.56 | 2.801 | 11 |
| 103 | Cs 29 | −0.0100 0.0173 −0.0010 | 0.46 | 2.032 | 11 |
| 104 | Cs 29 | −0.0100 −0.0173 0.0010 | 0.45 | 2.303 | 9 |
| 105 | Cs 29 | −0.0000 0.0009 −0.0200 | 0.60 | 2.751 | 11 |
| 106 | Cs 31 | −0.0100 0.0173 −0.0010 | 0.53 | 2.312 | 11 |
| 107 | Cs 31 | −0.0100 −0.0173 0.0010 | 0.38 | 2.025 | 9 |
| 108 | Cs 31 | −0.0000 0.0009 −0.0200 | 0.58 | 2.766 | 9 |
| 109 | Po 33 | −0.0100 0.0173 −0.0010 | 3.27 | 15.757 | 11 |
| 110 | Po 33 | −0.0100 −0.0173 0.0010 | 3.17 | 16.492 | 11 |
| 111 | Po 33 | −0.0000 0.0009 −0.0200 | 2.72 | 12.176 | 12 |
| 112 | Po 35 | −0.0100 0.0173 −0.0010 | 3.04 | 16.451 | 12 |
| 113 | Po 35 | −0.0100 −0.0173 0.0010 | 3.20 | 15.685 | 9 |
| 114 | Po 35 | −0.0000 0.0009 −0.0200 | 2.23 | 12.436 | 9 |
| 115 | Po 37 | −0.0100 0.0173 −0.0010 | 3.01 | 15.729 | 12 |
| 116 | Po 37 | −0.0100 −0.0173 0.0010 | 3.46 | 16.400 | 12 |
| 117 | Po 37 | −0.0000 0.0009 −0.0200 | 2.51 | 12.520 | 11 |
| 118 | Po 39 | −0.0100 0.0173 −0.0010 | 3.31 | 16.401 | 12 |
| 119 | Po 39 | −0.0100 −0.0173 0.0010 | 3.34 | 15.738 | 12 |
| 120 | Po 39 | −0.0000 0.0009 −0.0200 | 2.38 | 12.159 | 11 |

## The run that the report quotes

```
DAV:   5    -0.841682057523E+03    0.10847E-01   -0.25212E-02  8152   0.113E+00    0.398E-01
DAV:   6    -0.841681871138E+03    0.18638E-03   -0.84953E-03  8208   0.396E-01    0.134E-01
DAV:   7    -0.841681921314E+03   -0.50176E-04   -0.29885E-04  7952   0.110E-01    0.666E-02
DAV:   8    -0.841681946426E+03   -0.25111E-04   -0.30426E-05  7080   0.398E-02    0.114E-02
DAV:   9    -0.841681948090E+03   -0.16646E-05   -0.13638E-05  6464   0.198E-02    0.604E-03
DAV:  10    -0.841681946122E+03    0.19677E-05   -0.10500E-06  3120   0.102E-02    0.332E-03
DAV:  11    -0.841681944996E+03    0.11261E-05   -0.56422E-07  3040   0.662E-03
   1 F= -.84168194E+03 E0= -.84168194E+03  d E =0.000000E+00
```

```
  FREE ENERGIE OF THE ION-ELECTRON SYSTEM (eV)
  ---------------------------------------------------
  free  energy   TOTEN  =      -841.68194500 eV

  energy  without entropy=     -841.68194500  energy(sigma->0) =     -841.68194500
 POSITION                                       TOTAL-FORCE (eV/Angst)
 -----------------------------------------------------------------------------------
      3.80406      0.37240      3.87247         0.003455      0.010358     -0.006285
      8.19429      0.37293      3.86994        -0.013385     -0.106844      0.034310
      4.98112     -0.97101      9.67068        -0.000753     -0.004893      0.001746
      0.59088     -0.97154      9.67322        -0.002572     -0.004627      0.002256
      5.90710     -0.36096      1.67503         0.001567     -0.008751      0.005039
      1.51687     -0.36149      1.67756         0.003654     -0.004547      0.000146
      3.12151      4.82558      0.40583         0.005531      0.004710      0.007893
      3.11865     -2.74402      0.82841         0.007631      0.003396      0.012589
      2.78536      3.85644     10.43460         0.001223     -0.000985      0.001762
      2.78250     -3.71315     10.85718         0.001355     -0.002067      0.002837
      5.99865     -4.45725      3.10827         0.003007     -0.003330      0.005295
      6.00151      3.11234      2.68569        -0.002572     -0.005531      0.001839
      3.71655      3.84593      4.88157        -0.009096     -0.143033      0.042569
      3.71370     -3.72366      5.30415         0.000645     -0.001580     -0.000191
      3.46804      0.74318      7.39202        -0.006050      0.002635      0.001260
      7.85827      0.74371      7.38948        -0.006749      0.004270      0.009331
      2.87776     -0.24031     11.86917        -0.000817     -0.000809      0.000136
      7.26800     -0.23978     11.86663        -0.001659     -0.001001     -0.000735
      5.31719     -1.34240      6.15148         0.003247     -0.004883     -0.006823
      0.92695     -1.34293      6.15402        -0.034612     -0.026044     -0.038160
      5.66112     -5.42912     13.13607        -0.004041     -0.002087     -0.002819
      5.66398      2.14048     12.71349        -0.005349     -0.003079     -0.002691
      5.06867     -4.44384      8.65904         0.001641     -0.004443      0.001925
      5.07152      3.12576      8.23646        -0.000640     -0.004379      0.000357
      5.04989     -2.25095     12.31395        -0.001352      0.000648     -0.004090
      5.05274      5.31865     11.89137        -0.001153      0.000660     -0.002819
      1.54278      1.83365      5.33016        -0.022835     -0.021904     -0.000859
      5.93302      1.83418      5.32763         0.014601     -0.009369     -0.001195
      7.24243     -2.43303      8.21225         0.002841      0.002472      0.012372
      2.85220     -2.43356      8.21479        -0.000034      0.000437      0.000480
      3.73405      1.65055      1.22909         0.002033     -0.004562     -0.001043
      3.73119     -5.91904      1.65167         0.002032     -0.009420      0.011158
      3.76414      5.87257      4.17742         0.106095      0.310263     -0.044361
      3.77131     -1.67975      4.59903        -0.015743     -0.005316      0.014732
      5.96577     -2.40533      2.38059        -0.035172      0.006479     -0.036682
      1.57554     -2.40586      2.38312        -0.021282      0.015881     -0.010112
      5.01109     -6.48843      9.36524        -0.002200      0.006135     -0.003894
      5.01394      1.08117      8.94266         0.002726      0.008576      0.003779
      2.81861      1.80363     11.16343         0.012283      0.003123     -0.005654
      7.20884      1.80416     11.16089         0.012501      0.003439     -0.005397
 -----------------------------------------------------------------------------------
    total drift:                               -0.000286      0.001456     -0.000661
```

## Frequencies at the wave vectors that the supercell holds, in THz

(0.500, 0.500, 0.000): 0.73 0.77 0.89 0.92 1.25 1.26 1.38 1.39 1.54 1.55 1.59 1.61 2.04 2.06 2.07 2.08 2.15 2.16 2.24 2.25 2.59 2.60 2.60 2.61 3.06 3.09 3.14 3.15 3.22 3.22 3.44 3.44 3.49 3.51 4.27 4.27 4.53 4.55 4.56 4.59 4.92 4.93 4.94 4.95 5.53 5.55 5.65 5.68 9.68 9.68 9.81 9.82 11.09 11.09 11.19 11.19 13.01 13.01 13.03 13.03

Further known sources of error: the phonons' missing dipole–dipole term.
